# Thermal expansion and heat capacity: TbPrHf2F14, polymorph F1

The nominal charges in TbPrHf2F14 are Tb +3, Pr +3, Hf +4 and F -1.

Thermal expansion and heat capacity of polymorph F1, from harmonic phonons in the learned potential
Polymorph F1 is an ensemble of orderings. The values are for ordering F1-2 (P-1, 36 atoms), ordering F1-1 (P2_1, 36 atoms) and ordering S4 (Pc, 36 atoms), which stand for 68%, 26% and 5% of its weight at 300 K, each for itself and for any uncalculated orderings that are assigned to it. Its values are their averages with those weights, scaled to add up to one, at every temperature, and a spread is their weighted standard deviation. Each is a periodic ordering, so disorder within a crystal isn't included.
| At 300 K | Value | Error bar | The bar covers | Spread among orderings |
| --- | --- | --- | --- | --- |
| Volume expansion, first order (10⁻⁶/K) | 16.5 | ±1.3 | supercell, mesh and strain; the two theories | 0.2 |
| Volume expansion, quasi-harmonic over volume (10⁻⁶/K) | 17.6 | ±1.4 | the two theories; the fit's range | 0.2 |
| Grüneisen parameter, αBV/Cv | 0.33 | ±0.03 | supercell, mesh and strain; the two theories | 0.01 |
| Cp (J/(K mol of atoms)) | 21.41 | ±0.03 | supercell, mesh and strain; the expansion's bar | 0.00 |
| Vibrational entropy (J/(K mol of atoms)) | 27.14 | ±0.01 | supercell, mesh and strain | 0.01 |
| Static bulk modulus (GPa) | 45.3 | ±0.1 | supercell, mesh and strain | 0.3 |
| Bulk modulus, quasi-harmonic over volume (GPa) | 43.6 | ±0.7 | the fit's range | 0.4 |
| Cp (J/(g K)) | 0.418 | ±0.001 | supercell, mesh and strain; the expansion's bar | 0.000 |
| Debye temperature of the hot limit, from the mean square frequency (K) | 570 | not calculated | nothing | 0 |

Linear expansion of ordering F1-2 at 300 K, to first order (10⁻⁶/K)
| Run | Along a | Along b | Along c | Least principal value | Middle | Greatest |
| --- | --- | --- | --- | --- | --- | --- |
| Main | 18.0 | −0.8 | 1.7 | −5.3 | 3.7 | 18.0 |
| Repeated with other settings | 17.7 | −0.9 | 1.5 | −5.5 | 3.6 | 17.7 |

Against temperature
| T (K) | Volume expansion, first order (10⁻⁶/K) | Volume expansion, quasi-harmonic over volume (10⁻⁶/K) | Cp, first order (J/(g K)) | Bulk modulus, quasi-harmonic over volume (GPa) |
| --- | --- | --- | --- | --- |
| 100 | 4.7 | 5.0 | 0.231 | 44.5 |
| 200 | 12.6 | 13.3 | 0.361 | 44.1 |
| 300 | 16.5 | 17.6 | 0.418 | 43.6 |
| 400 | 18.5 | 20.0 | 0.445 | 43.2 |
| 600 | 20.1 | 22.5 | 0.468 | 42.3 |
| 900 | 20.9 | 24.9 | 0.481 | 40.9 |

Sources of the error bar on the first-order volume expansion of ordering F1-2, added in quadrature
| Source | Arithmetic | Change (10⁻⁶/K) |
| --- | --- | --- |
| supercell, mesh and strain | 15.82 − 16.38 | −0.56 |
| the two theories | 17.55 − 16.38 | 1.17 |

Limits and warnings
Each error bar is the weighted mean of the orderings' own.
No bar covers anharmonicity beyond the quasi-harmonic level or the functional's error.
With the force constants interpolated between the supercell's own wave vectors, ordering F1-2 has imaginary modes down to 0.09i THz, which are left out of any sum that meets them. At q = (−1/18, −1/18, 1/9) in the conventional cell's reciprocal axes, interpolation gives 0.08i THz, and a supercell that holds that wave vector gives 0.31 THz. So that mode is an artefact of the interpolation.
With the force constants interpolated between the supercell's own wave vectors, ordering F1-1 has imaginary modes down to 0.09i THz, which are left out of any sum that meets them. At q = (−1/18, 1/18, −1/9) in the conventional cell's reciprocal axes, interpolation gives 0.09i THz, and a supercell that holds that wave vector gives 0.31 THz. So that mode is an artefact of the interpolation.
With the force constants interpolated between the supercell's own wave vectors, ordering S4 has imaginary modes down to 0.13i THz, which are left out of any sum that meets them. At q = (1/19, 1/19, −3/19) in the conventional cell's reciprocal axes, interpolation gives 0.13i THz, and a supercell that holds that wave vector gives 0.29 THz. So that mode is an artefact of the interpolation.
No separate long-range electric term is added to the phonons, so the splitting of longitudinal from transverse optical modes is missing at Γ and rough near it.
Values above room temperature assume that the phase survives.

Wall time and hardware
The relaxation and the phonons at rest, under strain and at each volume, with their tests, in the learned potential, for ordering F1-2 (36 atoms in the cell): 29 s on one H100 and 20 CPU cores, both shared with up to five other calculations.
The relaxation and the phonons at rest, under strain and at each volume, with their tests, in the learned potential, for ordering F1-1 (36 atoms in the cell): 17 s on one H100 and 20 CPU cores, both shared with up to five other calculations.
The relaxation and the phonons at rest, under strain and at each volume, with their tests, in the learned potential, for ordering S4 (36 atoms in the cell): 17 s on one H100 and 20 CPU cores, both shared with up to five other calculations.
